# A search for the first reaction for F3-1: Na4MnSiPt2Pb4CSeF36

Its self-consistent runs, the preliminary ones and those for corrections included. Energies and band edges depend on the cutoff and k-points, and different programs and functionals share no zero
| Program | Functional | Cutoff (eV) | Cell | Å³/atom | k-points | Energy (eV) | Pressure (GPa) | Largest force (eV/Å) |
| --- | --- | --- | --- | --- | --- | --- | --- | --- |
| VASP | r2scan+rvv10 (spin) | 500 | C2F8 | 15.412 | 13 | −62.23795 |  | 0.0774 |
| VASP | r2scan+rvv10 | 600 | C2F8 | 11.809 | 9 | −62.41822 | −0.097 | 0.0255 |
| VASP | r2scan+rvv10 | 600 | C2F8 | 11.789 | 12 | −62.41856 | 0.085 | 0.0128 |
| VASP | r2scan+rvv10 | 600 | C2F8 | 11.789 | 57 | −62.41869 | −0.056 | 0.0126 |
| VASP | r2scan+rvv10 (spin) | 500 | Pb4F8 | 16.100 | 12 | −275.77993 |  | 0.0422 |
| VASP | r2scan+rvv10 | 600 | Pb4F8 | 15.566 | 9 | −275.79955 | 0.082 | 0.0083 |
| VASP | r2scan+rvv10 | 600 | Pb4F8 | 15.566 | 28 | −275.79921 | 0.017 | 0.0084 |
| VASP | r2scan+rvv10 (spin) | 500 | F12Mn2Na4 | 12.813 | 9 | −132.09667 |  | 0.0546 |
| VASP | r2scan+rvv10 (spin) | 600 | F12Mn2Na4 | 12.633 | 6 | −132.11144 | 0.012 | 0.0038 |
| VASP | r2scan+rvv10 | 500 | F12Mn2Na4 | 12.633 | 6 | −125.92114 |  | 0.1809 |
| VASP | r2scan+rvv10 (spin) | 500 | F12Mn2Na4 | 12.633 | 6 | −132.09822 |  | 0.0323 |
| VASP | r2scan+rvv10 (spin) | 500 | F12Mn2Na4 | 12.633 | 6 | −132.09770 |  | 0.0301 |
| VASP | r2scan+rvv10 (spin) | 500 | F24Mn4Na8 | 12.633 | 9 | −264.18797 |  | 0.0324 |
| VASP | r2scan+rvv10 (spin) | 500 | F12Mn2Na4 | 12.633 | 9 | −132.09672 |  | 0.0326 |
| VASP | r2scan+rvv10 (spin) | 600 | F12Mn2Na4 | 12.633 | 18 | −132.11116 | 0.102 | 0.0036 |
| VASP | r2scan+rvv10 (spin) | 500 | Pt1Pb1F6 | 13.181 | 12 | −139.65798 |  | 0.0287 |
| VASP | r2scan+rvv10 | 600 | Pt1Pb1F6 | 12.814 | 12 | −139.67131 | 0.007 | 0.0065 |
| VASP | r2scan+rvv10 | 600 | Pt1Pb1F6 | 12.814 | 46 | −139.67311 | −0.004 | 0.0064 |
| VASP | r2scan+rvv10 (spin) | 500 | Se4Pb4F24 | 14.896 | 7 | −414.54296 |  | 0.2742 |
| VASP | r2scan+rvv10 | 600 | Se4Pb4F24 | 14.107 | 5 | −414.62531 | 0.047 | 0.0155 |
| VASP | r2scan+rvv10 | 600 | Se4Pb4F24 | 14.107 | 20 | −414.62282 | −0.005 | 0.0150 |
| VASP | r2scan+rvv10 (spin) | 500 | Pb1Mn1F6 | 12.716 | 12 | −110.29624 |  | 0.0325 |
| VASP | r2scan+rvv10 (spin) | 600 | Pb1Mn1F6 | 12.463 | 12 | −110.31733 | −0.087 | 0.0268 |
| VASP | r2scan+rvv10 | 500 | Pb1Mn1F6 | 12.463 | 12 | −107.39823 |  | 0.0822 |
| VASP | r2scan+rvv10 (spin) | 500 | Pb1Mn1F6 | 12.463 | 12 | −110.30834 |  | 0.0230 |
| VASP | r2scan+rvv10 (spin) | 500 | Pb2Mn2F12 | 12.463 | 6 | −220.62034 |  | 0.0262 |
| VASP | r2scan+rvv10 (spin) | 500 | Pb2Mn2F12 | 12.463 | 14 | −220.61624 |  | 0.0215 |
| VASP | r2scan+rvv10 (spin) | 500 | Pb1Mn1F6 | 12.463 | 13 | −110.30546 |  | 0.0224 |
| VASP | r2scan+rvv10 (spin) | 600 | Pb1Mn1F6 | 12.463 | 38 | −110.31721 | −0.010 | 0.0267 |
| VASP | r2scan+rvv10 (spin) | 500 | Na6Pt3F18 | 14.117 | 6 | −286.09240 |  | 0.0504 |
| VASP | r2scan+rvv10 | 600 | Na6Pt3F18 | 13.855 | 3 | −286.05420 | −0.038 | 0.0093 |
| VASP | r2scan+rvv10 | 600 | Na6Pt3F18 | 13.855 | 14 | −286.05767 | −0.304 | 0.0066 |
| VASP | r2scan+rvv10 (spin) | 500 | Si1Pb1F6 | 12.097 | 12 | −106.62931 |  | 0.0433 |
| VASP | r2scan+rvv10 | 600 | Si1Pb1F6 | 11.846 | 12 | −106.63113 | 0.112 | 0.0025 |
| VASP | r2scan+rvv10 | 600 | Si1Pb1F6 | 11.846 | 38 | −106.63112 | 0.053 | 0.0035 |
| VASP | r2scan+rvv10 (spin) | 500 | C12O28 | 13.813 | 7 | −319.75409 |  | 4.2030 |
| VASP | r2scan+rvv10 (spin) | 600 | C12O28 | 16.989 | 7 | −322.52670 | 0.212 | 0.8086 |
| VASP | r2scan+rvv10 (spin) | 600 | C12O28 | 15.051 | 6 | −323.45415 | 0.123 | 1.4158 |
| VASP | r2scan+rvv10 (spin) | 600 | C12O28 | 15.098 | 6 | −328.63487 | −0.035 | 0.3736 |
| VASP | r2scan+rvv10 (spin) | 600 | C12O28 | 15.216 | 4 | −328.70657 | −0.560 | 0.4457 |
| VASP | r2scan+rvv10 (spin) | 600 | C12O28 | 15.189 | 4 | −328.72578 | −0.009 | 0.0210 |
| VASP | r2scan+rvv10 (spin) | 600 | C12O28 | 15.204 | 4 | −328.72523 | −0.018 | 0.0366 |
| VASP | r2scan+rvv10 (spin) | 500 | C12O28 | 15.189 | 7 | −328.48291 |  | 0.1018 |
| VASP | r2scan+rvv10 (spin) | 500 | C12O28 | 15.189 | 7 | −328.48320 |  | 0.1029 |
| VASP | r2scan+rvv10 (spin) | 600 | C12O28 | 15.189 | 22 | −328.72030 | −0.177 | 0.0213 |
| VASP | r2scan+rvv10 (spin) | 500 | C12O28 | 13.813 | 18 | −319.74884 |  | 4.2031 |
| VASP | r2scan+rvv10 (spin) | 500 | C12O28 | 13.813 | 18 | −319.74857 |  | 4.1973 |
| VASP | r2scan+rvv10 (spin) | 500 | C12O28 | 13.813 | 18 | −319.74702 |  | 4.2072 |
| VASP | r2scan+rvv10 (spin) | 600 | C12O28 | 16.878 | 7 | −322.51074 | −0.292 | 1.2184 |
| VASP | r2scan+rvv10 (spin) | 600 | C12O28 | 15.243 | 6 | −328.31967 | −0.190 | 1.6164 |
| VASP | r2scan+rvv10 (spin) | 600 | C12O28 | 14.911 | 6 | −328.66785 | 0.094 | 0.0596 |
| VASP | r2scan+rvv10 (spin) | 600 | C12O28 | 14.934 | 4 | −328.66871 | −0.006 | 0.0121 |
| VASP | r2scan+rvv10 (spin) | 600 | C12O28 | 14.933 | 4 | −328.66868 | −0.008 | 0.0125 |
| VASP | r2scan+rvv10 (spin) | 500 | Pb4F12 | 14.247 | 9 | −293.42128 |  | 0.0637 |
| VASP | r2scan+rvv10 | 600 | Pb4F12 | 13.665 | 8 | −293.44096 | −0.046 | 0.0074 |
| VASP | r2scan+rvv10 | 600 | Pb4F12 | 13.665 | 30 | −293.44634 | −0.137 | 0.0090 |
| VASP | r2scan+rvv10 (spin) | 500 | Se1F6 | 13.087 | 14 | −43.61358 |  | 0.0098 |
| VASP | r2scan+rvv10 | 600 | Se1F6 | 12.813 | 10 | −43.59124 | −0.003 | 0.0031 |
| VASP | r2scan+rvv10 | 600 | Se1F6 | 12.813 | 40 | −43.59173 | −0.032 | 0.0027 |
| VASP | r2scan+rvv10 (spin) | 500 | Na1O8 | 12.850 | 16 | −51.24445 |  | 0.7347 |
| VASP | r2scan+rvv10 | 600 | Na1O8 | 11.565 | 24 | −51.51517 | −0.063 | 0.0154 |
| VASP | r2scan+rvv10 | 600 | Na1O8 | 11.598 | 25 | −51.46992 | 0.073 | 0.0278 |
| VASP | r2scan+rvv10 | 600 | Na1O8 | 11.598 | 129 | −51.45977 | 0.048 | 0.0255 |
| VASP | r2scan+rvv10 (spin) | 500 | Pb12F32 | 14.817 | 6 | −863.26729 |  | 0.1136 |
| VASP | r2scan+rvv10 | 600 | Pb12F32 | 14.122 | 4 | −863.42749 | 0.050 | 0.0105 |
| VASP | r2scan+rvv10 | 600 | Pb12F32 | 14.122 | 20 | −863.42576 | −0.016 | 0.0097 |
| VASP | r2scan+rvv10 (spin) | 500 | Se4F24 | 15.523 | 6 | −174.17859 |  | 0.0724 |
| VASP | r2scan+rvv10 | 600 | Se4F24 | 12.815 | 6 | −174.39667 | −0.060 | 0.0059 |
| VASP | r2scan+rvv10 | 600 | Se4F24 | 12.775 | 6 | −174.39912 | 0.009 | 0.0018 |
| VASP | r2scan+rvv10 | 600 | Se4F24 | 12.775 | 18 | −174.40057 | −0.052 | 0.0015 |
| VASP | r2scan+rvv10 (spin) | 500 | Na1O8 | 12.295 | 16 | −51.33075 |  | 0.9506 |
| VASP | r2scan+rvv10 (spin) | 600 | Na1O8 | 13.942 | 24 | −52.15395 | −0.025 | 0.0163 |
| VASP | r2scan+rvv10 (spin) | 600 | Na1O8 | 13.963 | 14 | −52.15412 | 0.012 | 0.0081 |
| VASP | r2scan+rvv10 | 500 | Na1O8 | 13.963 | 24 | −50.07538 |  | 1.0423 |
| VASP | r2scan+rvv10 (spin) | 500 | Na1O8 | 13.963 | 24 | −52.14132 |  | 0.0872 |
| VASP | r2scan+rvv10 (spin) | 500 | Na1O8 | 13.963 | 24 | −52.14132 |  | 0.0873 |
| VASP | r2scan+rvv10 (spin) | 500 | Na1O8 | 13.963 | 38 | −51.99637 |  | 0.8703 |
| VASP | r2scan+rvv10 (spin) | 500 | Na2O16 | 13.963 | 15 | −104.20431 |  | 0.1932 |
| VASP | r2scan+rvv10 (spin) | 500 | Na1O8 | 13.963 | 30 | −52.14170 |  | 0.0880 |
| VASP | r2scan+rvv10 (spin) | 500 | Na1O8 | 13.963 | 24 | −52.14130 |  | 0.0901 |
| VASP | r2scan+rvv10 (spin) | 500 | Na1O8 | 13.963 | 24 | −52.14131 |  | 0.0895 |
| VASP | r2scan+rvv10 (spin) | 500 | Na2O16 | 13.963 | 18 | −104.28596 |  | 0.0937 |
| VASP | r2scan+rvv10 (spin) | 500 | Na1O8 | 13.963 | 33 | −52.14326 |  | 0.0877 |
| VASP | r2scan+rvv10 (spin) | 500 | Na2O16 | 13.963 | 18 | −103.38097 |  | 0.7397 |
| VASP | r2scan+rvv10 (spin) | 600 | Na1O8 | 13.276 | 37 | −52.29822 | 0.041 | 0.0234 |
| VASP | r2scan+rvv10 (spin) | 600 | Na1O8 | 13.269 | 36 | −52.30278 | 0.007 | 0.0163 |
| VASP | r2scan+rvv10 (spin) | 600 | Na1O8 | 13.269 | 212 | −52.29681 | −0.057 | 0.0159 |
| VASP | r2scan+rvv10 (spin) | 500 | Na1O8 | 12.295 | 39 | −51.32962 |  | 0.9433 |
| VASP | r2scan+rvv10 (spin) | 500 | Na1O8 | 12.295 | 39 | −51.33174 |  | 0.9474 |
| VASP | r2scan+rvv10 (spin) | 500 | Na2O16 | 12.295 | 20 | −102.65565 |  | 0.9389 |
| VASP | r2scan+rvv10 (spin) | 500 | Na1O8 | 12.295 | 40 | −51.24067 |  | 0.7526 |
| VASP | r2scan+rvv10 (spin) | 500 | Na1O8 | 12.295 | 39 | −51.28057 |  | 0.9510 |
| VASP | r2scan+rvv10 (spin) | 500 | Na1O8 | 14.197 | 37 | −51.25715 |  | 3.6909 |
| VASP | r2scan+rvv10 (spin) | 500 | Na1O8 | 14.197 | 37 | −51.47564 |  | 3.7390 |
| VASP | r2scan+rvv10 (spin) | 500 | Na1O8 | 14.197 | 61 | −51.57051 |  | 3.6784 |
| VASP | r2scan+rvv10 (spin) | 500 | Na1O8 | 14.197 | 37 | −51.47564 |  | 3.7382 |
| VASP | r2scan+rvv10 (spin) | 500 | Na1O8 | 14.197 | 37 | −51.47564 |  | 3.7377 |
| VASP | r2scan+rvv10 (spin) | 500 | Na2O16 | 14.197 | 22 | −103.02650 |  | 4.2315 |
| VASP | r2scan+rvv10 (spin) | 600 | Na2O16 | 13.684 | 14 | −104.34991 | 0.012 | 0.0350 |
| VASP | r2scan+rvv10 (spin) | 600 | Na2O16 | 13.680 | 14 | −104.35009 | −0.006 | 0.0104 |
| VASP | r2scan+rvv10 (spin) | 600 | Na1O8 | 13.622 | 21 | −52.18773 | 0.013 | 0.0170 |
| VASP | r2scan+rvv10 (spin) | 600 | Na1O8 | 12.975 | 23 | −52.31504 | 0.037 | 0.0108 |
| VASP | r2scan+rvv10 (spin) | 600 | Na1O8 | 12.993 | 24 | −52.31469 | −0.004 | 0.0068 |
| VASP | r2scan+rvv10 (spin) | 600 | Na1O8 | 14.080 | 21 | −52.05672 | 0.037 | 0.0167 |
| VASP | r2scan+rvv10 (spin) | 600 | Na1O8 | 14.135 | 21 | −52.05808 | 0.011 | 0.0108 |
| VASP | r2scan+rvv10 (spin) | 600 | Na1O8 | 12.993 | 113 | −52.31477 | −0.095 | 0.0086 |
| VASP | r2scan+rvv10 (spin) | 600 | Na1O8 | 14.135 | 113 | −52.05527 | −0.074 | 0.0157 |
| VASP | r2scan+rvv10 (spin) | 500 | Na4Pb2F12 | 15.025 | 6 | −204.78130 |  | 0.1348 |
| VASP | r2scan+rvv10 | 600 | Na4Pb2F12 | 14.553 | 6 | −204.71129 | 0.046 | 0.0073 |
| VASP | r2scan+rvv10 | 600 | Na4Pb2F12 | 14.553 | 16 | −204.71688 | 0.140 | 0.0094 |

Further known sources of error: forms, sites, paths or phases that the search missed.
